# The study of a defect in HSE06 for F2-1: NaZn6Cu6Ag5I24

Its self-consistent runs, the preliminary ones and those for corrections included. Energies and band edges depend on the cutoff and k-points, and different programs and functionals share no zero. A gap that is reported also takes in k-points off these meshes
| Program | Functional | Cutoff (eV) | Cell | Å³/atom | k-points | Energy (eV) | Band edges on its mesh (eV) | Pressure (GPa) | Largest force (eV/Å) |
| --- | --- | --- | --- | --- | --- | --- | --- | --- | --- |
| Our DFT code | r2scan+rvv10 | 500 | Na1Ag5Cu6Zn6I24 | 32.417 | 6 | −279869.48540 | 6.2559 8.4337 | 0.126 | 0.0201 |
| Our DFT code | r2scan+rvv10 | 500 | Na1Ag5Cu6Zn6I24 | 32.594 | 6 | −279869.48887 | 6.1870 8.3550 | 0.002 | 0.0074 |
| Our DFT code | r2scan+rvv10 | 500 | Na1Ag5Cu6Zn6I24 | 32.594 | 19 | −279869.49553 | 6.1867 8.3549 | −0.000 | 0.0073 |
| Our DFT code | r2scan (the frozen core as stored) | 500 | Na1Ag5Cu6Zn6I24 | 32.594 | 6 | −279942.96826 | 6.2060 8.4218 | 0.834 | 0.0175 |
| Our DFT code | r2scan (the frozen core as stored) | 500 | Na1Ag5Cu6Zn6I24 | 32.594 | 19 | −279942.97449 | 6.2058 8.4217 | 0.833 | 0.0172 |
| Our DFT code | r2scan (the frozen core as stored) | 500 | Na1Ag5Cu6Zn6I24 | 32.594 | 19 | −279942.97449 | 6.2058 8.4217 |  |  |
| Our DFT code | hse06 (the frozen core as stored) | 500 | Na1Ag5Cu6Zn6I24 | 32.594 | 6 | −279559.00923 | 5.4970 8.6008 |  |  |
| Our DFT code | r2scan (the frozen core as stored) | 500 | Na1Ag5Cu6Zn6I24 | 32.594 | 10 | −279942.97395 | 6.2058 8.4217 | 0.833 | 0.0172 |
| VASP | r2scan | 330 | Na1Ag5Cu6Zn6I24 | 32.594 | 10 | −838.75652 |  | 0.733 | 0.0217 |
| VASP | r2scan+rvv10 | 330 | Na1Ag5Cu6Zn6I24 | 32.594 | 10 | −826.65453 |  | 0.025 | 0.0194 |
| Our DFT code | r2scan | 500 | Na1Ag5Cu6Zn6I24 | 32.594 | 6 | −279942.98393 | 6.2064 8.4238 | 0.836 | 0.0176 |
| Our DFT code | r2scan | 500 | Na1Ag5Cu6Zn6I24 | 32.594 | 19 | −279942.99015 | 6.2062 8.4237 | 0.834 | 0.0173 |
| Our DFT code | r2scan | 500 | Na1Ag5Cu6Zn6I24 | 32.594 | 6 | −279942.98393 | 6.2064 8.4238 |  |  |
| Our DFT code | r2scan | 500 | Na1Ag5Cu6Zn6I24 | 32.594 | 10 | −279942.98961 | 6.2063 8.4237 |  |  |

Its other runs
| Program | Run | Functional | Cutoff or basis | Atoms | k-mesh | Charge | Energy (eV) | Levels round the gap (eV) |
| --- | --- | --- | --- | --- | --- | --- | --- | --- |
| VASP | supercell | pbesol | 300 eV | 84 | one point |  | −222.47614 | 2.808 2.867 5.116 5.445 |
| VASP | supercell | pbesol | 300 eV | 84 | one point | +1 | −224.38154 | 2.807 2.870 4.848 5.201 |
| VASP | supercell | pbesol | 300 eV | 84 | one point | -1 | −215.37374 | 2.853 4.105 5.114 5.400 |
| VASP | supercell | pbesol | 300 eV | 84 | one point | -1 | −215.90402 | 2.865 3.670 5.072 5.213 |
| VASP | supercell | pbesol | 300 eV | 84 | one point | -1 | −215.86967 | 2.880 3.664 5.076 5.205 |
| VASP | supercell | pbesol | 300 eV | 84 | one point | -1 | −215.90547 | 2.864 3.671 5.073 5.216 |
| VASP | supercell | pbesol | 300 eV | 84 | one point | +1 | −224.38210 | 2.806 2.870 4.833 5.197 |
| VASP | supercell | pbesol | 300 eV | 84 | one point |  | −219.73231 | 2.850 4.338 5.145 5.407; 2.791 2.853 4.639 5.170 |
| VASP | supercell | pbesol | 300 eV | 84 | one point |  | −219.81417 | 2.853 3.809 5.116 5.338; 2.800 2.855 4.079 5.126 |
| VASP | supercell | pbesol | 300 eV | 84 | one point |  | −219.73230 | 2.850 4.354 5.144 5.407; 2.790 2.852 4.653 5.170 |
| VASP | supercell | r2scan+rvv10 | 330 eV | 84 | one point |  | −1653.36994 | 2.723 2.790 5.466 5.764 |
| VASP | supercell | r2scan+rvv10 | 330 eV | 84 | one point | +1 | −1660.22315 | 2.733 2.803 5.076 5.513 |
| VASP | supercell | r2scan+rvv10 | 330 eV | 84 | one point | -1 | −1651.54123 | 2.800 3.650 5.378 5.520 |
| VASP | supercell | r2scan+rvv10 | 330 eV | 84 | one point |  | −1655.56418 | 2.783 3.725 5.461 5.659; 2.723 2.786 4.329 5.474 |
| VASP | supercell | pbesol | 300 eV | 84 | one point |  | −222.47331 | 2.808 2.869 5.116 5.444 |
| VASP | supercell | hse06 | 330 eV | 84 | one point | +1 | −238.28424 | 2.021 2.076 5.307 5.757 |
| VASP | supercell | hse06 | 330 eV | 84 | one point |  | −236.49808 | 2.014 2.064 5.684 6.034 |
| VASP | supercell | hse06 | 330 eV | 84 | one point |  | −233.43725 | 2.057 3.486 5.684 5.907; 2.011 2.061 4.500 5.702 |
| VASP | supercell | hse06 | 330 eV | 84 | one point | -1 | −229.36376 | 2.076 3.407 5.600 5.749 |
